# Thermal conductivity of the lattice: LiAgH2O2, polymorph S3

The DFT runs are in VASP (r²SCAN+rVV10).

The nominal charges in LiAgH2O2 are Li +1, Ag +1, H +1 and O -2.

Thermal conductivity of the lattice of polymorph S3, from three-phonon and isotope scattering in the learned potential (phono3py, relaxation times, with the terms between branches)
| T (K) | Mean over directions (W/(m K)) | Share from coherence between branches |
| --- | --- | --- |
| 100 | 9.53 | 2% |
| 200 | 4.56 | 9% |
| 300 | 3.17 | 16% |
| 600 | 1.96 | 34% |
| 900 | 1.59 | 46% |

At 300 K, in W/(m K)
| Mean | Error bar | Along a | Along b | Along c | Mean with 30 nm grains |
| --- | --- | --- | --- | --- | --- |
| 3.2 | ±0.6 | 4.43 | 2.99 | 2.16 | 2.42 |

Sources of the error bar of S3, added in quadrature
| Source | Arithmetic | Change (W/(m K)) |
| --- | --- | --- |
| Mesh, carried on to an endless one | (3.166 − 2.963)/(∛(252/100) − 1) | 0.563 |
| Range of the constants | 3.033 − 2.963 | 0.070 |
| The potential against DFT, in the particle part | 2.660 × (1.02²/1.02^3.5 − 1) | −0.078 |
| The potential against DFT, in the coherence | 0.506 × (1/√1.02 − 1) | −0.005 |

Diffusivity κ/C and effusivity √(κC) of S3, from the mean conductivity and the harmonic heat capacity
| T (K) | κ (W/(m K)) | C (MJ/(m³ K)) | Diffusivity (mm²/s) | Effusivity (W √s/(m² K)) |
| --- | --- | --- | --- | --- |
| 100 | 9.53 | 1.18 | 8.07 | 3350 |
| 300 | 3.17 | 2.64 | 1.20 | 2890 |
| 600 | 1.96 | 3.37 | 0.580 | 2570 |

The modes of S3 at 300 K, with medians weighted by the heat carried as particles
| Median frequency (THz) | Speed (km/s) | Lifetime (ps) | Mean free path (nm) |
| --- | --- | --- | --- |
| 1.8 | 2.05 | 7.6 | 9.1 |

Anharmonicity of S3
| T (K) | Width ÷ frequency, capped at 100%, mean by heat capacity | Heat capacity in overdamped modes | Anharmonic share of the rms force |
| --- | --- | --- | --- |
| 100 | 0.6% | 0.0% | 49% |
| 300 | 3.0% | 0.0% | 51% |
| 600 | 6.6% | 0.0% | 57% |

The potential's forces over r²SCAN+rVV10's, in a shaken cell of S3
| Part | Ratio | Rms miss |
| --- | --- | --- |
| Harmonic | 1.02 | 2% |
| Anharmonic | 1.02 | 2% |

Limits and warnings
The bar is the mean's alone, and covers the mesh and the range of the third-order constants, and the potential's difference from DFT. It doesn't cover the harmonic supercell's size, four-phonon scattering, the shift of frequencies with temperature or defects, which may matter more.
A screw axis or glide plane pairs bands on the zone's faces. Where the mesh has points there, their heat can be counted as coherence, so that share may be too high and the particle part too low. The total is hardly affected, but the figures for grains and free paths rest on the particle part.
In S3 49% of the rms force at 100 K isn't harmonic, so its values at that temperature and above are rough.
No separate long-range electric term is added to the phonons, so the splitting of longitudinal from transverse optical modes is missing at Γ and rough near it.
The values are for a perfect crystal, and assume that the phase survives at each temperature.

Wall time and hardware
The test of anharmonicity, the third-order constants and phono3py's three runs, in the learned potential, for S3 (24 atoms in the cell): 538 s on one H100 and 20 CPU cores, both shared with up to five other calculations.
Three self-consistent points with forces in r²SCAN+rVV10 (VASP, without symmetry), for S3 (24 atoms in the cell): 7 min on 16 CPU cores.




Further known sources of error: the mesh of k-points or wave vectors.